# Phonons of S10 in DFT: Dy3Au4F13

Calculated with VASP (r²SCAN+rVV10) and phonopy.

## The displacements

| Run | Atom | Displacement (Å) | Energy above the undisplaced cell (meV) | Restoring force over displacement (eV/Å²) | Electronic steps |
| --- | --- | --- | --- | --- | --- |
| 1 | F 1 | −0.0108 −0.0168 −0.0000 | 1.92 | 9.571 | 11 |
| 2 | F 1 | −0.0108 0.0168 −0.0000 | 2.19 | 10.897 | 11 |
| 3 | F 1 | 0.0013 0.0000 −0.0200 | 1.62 | 8.107 | 11 |
| 4 | F 3 | −0.0108 −0.0168 −0.0000 | 1.31 | 6.504 | 11 |
| 5 | F 3 | −0.0108 0.0168 −0.0000 | 2.31 | 11.273 | 11 |
| 6 | F 3 | 0.0013 0.0000 −0.0200 | 1.60 | 7.604 | 11 |
| 7 | F 5 | −0.0108 −0.0168 −0.0000 | 1.26 | 6.267 | 11 |
| 8 | F 5 | −0.0108 0.0168 −0.0000 | 2.57 | 12.650 | 11 |
| 9 | F 5 | 0.0013 0.0000 −0.0200 | 1.27 | 6.215 | 11 |
| 10 | F 7 | −0.0108 −0.0168 −0.0000 | 1.20 | 6.172 | 11 |
| 11 | F 7 | −0.0108 0.0168 −0.0000 | 2.59 | 12.915 | 11 |
| 12 | F 7 | 0.0013 0.0000 −0.0200 | 1.23 | 6.175 | 11 |
| 13 | F 9 | −0.0108 −0.0168 −0.0000 | 2.12 | 10.525 | 11 |
| 14 | F 9 | −0.0108 0.0168 −0.0000 | 1.89 | 9.316 | 11 |
| 15 | F 9 | 0.0013 0.0000 −0.0200 | 1.56 | 7.862 | 11 |
| 16 | F 13 | −0.0108 −0.0168 −0.0000 | 1.01 | 5.089 | 11 |
| 17 | F 13 | 0.0013 0.0000 −0.0200 | 1.18 | 5.832 | 11 |
| 18 | F 15 | −0.0108 −0.0168 −0.0000 | 2.18 | 11.192 | 11 |
| 19 | F 15 | −0.0108 0.0168 −0.0000 | 1.30 | 6.436 | 11 |
| 20 | F 15 | 0.0013 0.0000 −0.0200 | 1.44 | 7.625 | 11 |
| 21 | F 19 | −0.0108 −0.0168 −0.0000 | 1.03 | 5.158 | 11 |
| 22 | F 19 | 0.0013 0.0000 −0.0200 | 1.14 | 5.908 | 11 |
| 23 | F 25 | −0.0108 −0.0168 −0.0000 | 1.20 | 6.046 | 11 |
| 24 | F 25 | 0.0013 0.0000 −0.0200 | 1.93 | 9.834 | 11 |
| 25 | F 27 | −0.0108 −0.0168 −0.0000 | 0.96 | 5.422 | 11 |
| 26 | F 27 | 0.0013 0.0000 −0.0200 | 1.52 | 8.568 | 11 |
| 27 | F 29 | −0.0108 −0.0168 −0.0000 | 2.62 | 13.659 | 11 |
| 28 | F 29 | −0.0108 0.0168 −0.0000 | 2.49 | 11.627 | 11 |
| 29 | F 29 | 0.0013 0.0000 −0.0200 | 0.92 | 4.212 | 11 |
| 30 | F 33 | −0.0108 −0.0168 −0.0000 | 0.71 | 3.503 | 11 |
| 31 | F 33 | 0.0013 0.0000 −0.0200 | 1.44 | 7.204 | 11 |
| 32 | F 35 | −0.0108 −0.0168 −0.0000 | 1.02 | 5.101 | 11 |
| 33 | F 35 | 0.0013 0.0000 −0.0200 | 1.56 | 7.512 | 11 |
| 34 | F 37 | −0.0108 −0.0168 −0.0000 | 2.56 | 12.484 | 11 |
| 35 | F 37 | −0.0108 0.0168 −0.0000 | 2.47 | 12.713 | 11 |
| 36 | F 37 | 0.0013 0.0000 −0.0200 | 0.83 | 4.504 | 11 |
| 37 | F 39 | −0.0108 −0.0168 −0.0000 | 1.18 | 5.467 | 11 |
| 38 | F 39 | 0.0013 0.0000 −0.0200 | 1.86 | 8.311 | 11 |
| 39 | F 45 | −0.0108 −0.0168 −0.0000 | 1.26 | 6.096 | 11 |
| 40 | F 45 | 0.0013 0.0000 −0.0200 | 2.02 | 10.086 | 11 |
| 41 | F 47 | −0.0108 −0.0168 −0.0000 | 1.03 | 5.126 | 11 |
| 42 | F 47 | 0.0013 0.0000 −0.0200 | 1.42 | 7.346 | 11 |
| 43 | F 51 | −0.0108 −0.0168 −0.0000 | 0.73 | 3.565 | 11 |
| 44 | F 51 | 0.0013 0.0000 −0.0200 | 1.68 | 8.333 | 11 |
| 45 | Dy 53 | −0.0108 −0.0168 −0.0000 | 3.42 | 17.150 | 11 |
| 46 | Dy 53 | 0.0013 0.0000 −0.0200 | 2.64 | 14.149 | 11 |
| 47 | Dy 55 | −0.0108 −0.0168 −0.0000 | 3.33 | 16.633 | 11 |
| 48 | Dy 55 | 0.0013 0.0000 −0.0200 | 3.14 | 14.472 | 11 |
| 49 | Dy 57 | −0.0108 −0.0168 −0.0000 | 3.48 | 17.298 | 11 |
| 50 | Dy 57 | 0.0013 0.0000 −0.0200 | 3.75 | 18.714 | 11 |
| 51 | Dy 59 | −0.0108 −0.0168 −0.0000 | 3.51 | 17.521 | 11 |
| 52 | Dy 59 | 0.0013 0.0000 −0.0200 | 3.80 | 18.433 | 11 |
| 53 | Dy 61 | −0.0108 −0.0168 −0.0000 | 3.07 | 15.191 | 11 |
| 54 | Dy 61 | 0.0013 0.0000 −0.0200 | 3.75 | 18.220 | 11 |
| 55 | Dy 63 | −0.0108 −0.0168 −0.0000 | 3.09 | 15.418 | 11 |
| 56 | Dy 63 | 0.0013 0.0000 −0.0200 | 3.60 | 17.868 | 11 |
| 57 | Au 65 | −0.0108 −0.0168 −0.0000 | 7.75 | 38.668 | 11 |
| 58 | Au 65 | 0.0013 0.0000 −0.0200 | 4.75 | 23.481 | 11 |
| 59 | Au 67 | −0.0108 −0.0168 −0.0000 | 7.68 | 38.644 | 11 |
| 60 | Au 67 | 0.0013 0.0000 −0.0200 | 4.55 | 23.096 | 11 |
| 61 | Au 69 | −0.0108 −0.0168 −0.0000 | 0.64 | 3.299 | 11 |
| 62 | Au 69 | 0.0013 0.0000 −0.0200 | 3.12 | 16.005 | 11 |
| 63 | Au 71 | −0.0108 −0.0168 −0.0000 | 1.32 | 6.511 | 11 |
| 64 | Au 71 | 0.0013 0.0000 −0.0200 | 1.38 | 7.430 | 11 |
| 65 | Au 73 | −0.0108 −0.0168 −0.0000 | 1.90 | 9.340 | 11 |
| 66 | Au 73 | −0.0108 0.0168 −0.0000 | 1.47 | 7.918 | 11 |
| 67 | Au 73 | 0.0013 0.0000 −0.0200 | 1.21 | 5.458 | 11 |
| 68 | Au 77 | −0.0108 −0.0168 −0.0000 | 0.95 | 4.158 | 11 |
| 69 | Au 77 | 0.0013 0.0000 −0.0200 | 3.44 | 18.358 | 11 |
| 70 | Au 79 | −0.0108 −0.0168 −0.0000 | 1.41 | 7.368 | 11 |
| 71 | Au 79 | 0.0013 0.0000 −0.0200 | 1.16 | 4.740 | 11 |
| 72 | F 1 | 0.0108 0.0168 0.0000 | 1.89 | 9.373 | 11 |
| 73 | F 1 | 0.0108 −0.0168 0.0000 | 2.09 | 10.475 | 11 |
| 74 | F 1 | −0.0013 0.0000 0.0200 | 1.58 | 7.747 | 11 |
| 75 | F 3 | 0.0108 0.0168 0.0000 | 1.33 | 6.615 | 11 |
| 76 | F 3 | 0.0108 −0.0168 0.0000 | 2.21 | 11.253 | 11 |
| 77 | F 3 | −0.0013 0.0000 0.0200 | 1.49 | 7.763 | 11 |
| 78 | F 5 | 0.0108 0.0168 0.0000 | 1.21 | 6.103 | 11 |
| 79 | F 5 | 0.0108 −0.0168 0.0000 | 2.58 | 13.110 | 11 |
| 80 | F 5 | −0.0013 0.0000 0.0200 | 1.18 | 6.112 | 11 |
| 81 | F 7 | 0.0108 0.0168 0.0000 | 1.28 | 6.241 | 11 |
| 82 | F 7 | 0.0108 −0.0168 0.0000 | 2.52 | 12.578 | 11 |
| 83 | F 7 | −0.0013 0.0000 0.0200 | 1.26 | 6.262 | 11 |
| 84 | F 9 | 0.0108 0.0168 0.0000 | 2.20 | 10.959 | 11 |
| 85 | F 9 | 0.0108 −0.0168 0.0000 | 1.91 | 9.588 | 11 |
| 86 | F 9 | −0.0013 0.0000 0.0200 | 1.65 | 8.058 | 11 |
| 87 | F 13 | 0.0108 0.0168 0.0000 | 1.01 | 5.052 | 11 |
| 88 | F 13 | −0.0013 0.0000 0.0200 | 1.15 | 5.867 | 11 |
| 89 | F 15 | 0.0108 0.0168 0.0000 | 2.28 | 11.080 | 11 |
| 90 | F 15 | 0.0108 −0.0168 0.0000 | 1.28 | 6.450 | 11 |
| 91 | F 15 | −0.0013 0.0000 0.0200 | 1.59 | 7.519 | 11 |
| 92 | F 19 | 0.0108 0.0168 0.0000 | 1.03 | 5.071 | 11 |
| 93 | F 19 | −0.0013 0.0000 0.0200 | 1.22 | 5.816 | 11 |
| 94 | F 25 | 0.0108 0.0168 0.0000 | 1.23 | 6.143 | 11 |
| 95 | F 25 | −0.0013 0.0000 0.0200 | 2.07 | 10.188 | 11 |
| 96 | F 27 | 0.0108 0.0168 0.0000 | 1.19 | 5.359 | 11 |
| 97 | F 27 | −0.0013 0.0000 0.0200 | 1.84 | 8.305 | 11 |
| 98 | F 29 | 0.0108 0.0168 0.0000 | 2.64 | 12.603 | 11 |
| 99 | F 29 | 0.0108 −0.0168 0.0000 | 2.37 | 12.705 | 11 |
| 100 | F 29 | −0.0013 0.0000 0.0200 | 0.78 | 4.420 | 11 |
| 101 | F 33 | 0.0108 0.0168 0.0000 | 0.71 | 3.608 | 11 |
| 102 | F 33 | −0.0013 0.0000 0.0200 | 1.54 | 7.783 | 11 |
| 103 | F 35 | 0.0108 0.0168 0.0000 | 1.02 | 5.100 | 11 |
| 104 | F 35 | −0.0013 0.0000 0.0200 | 1.41 | 7.240 | 11 |
| 105 | F 37 | 0.0108 0.0168 0.0000 | 2.65 | 13.601 | 11 |
| 106 | F 37 | 0.0108 −0.0168 0.0000 | 2.44 | 11.807 | 11 |
| 107 | F 37 | −0.0013 0.0000 0.0200 | 0.93 | 4.405 | 11 |
| 108 | F 39 | 0.0108 0.0168 0.0000 | 1.03 | 5.600 | 11 |
| 109 | F 39 | −0.0013 0.0000 0.0200 | 1.53 | 8.672 | 11 |
| 110 | F 45 | 0.0108 0.0168 0.0000 | 1.19 | 6.112 | 11 |
| 111 | F 45 | −0.0013 0.0000 0.0200 | 1.99 | 9.987 | 11 |
| 112 | F 47 | 0.0108 0.0168 0.0000 | 1.01 | 5.066 | 11 |
| 113 | F 47 | −0.0013 0.0000 0.0200 | 1.59 | 7.613 | 11 |
| 114 | F 51 | 0.0108 0.0168 0.0000 | 0.72 | 3.649 | 11 |
| 115 | F 51 | −0.0013 0.0000 0.0200 | 1.54 | 7.837 | 11 |
| 116 | Dy 53 | 0.0108 0.0168 0.0000 | 3.37 | 16.765 | 11 |
| 117 | Dy 53 | −0.0013 0.0000 0.0200 | 3.09 | 14.435 | 11 |
| 118 | Dy 55 | 0.0108 0.0168 0.0000 | 3.40 | 16.994 | 11 |
| 119 | Dy 55 | −0.0013 0.0000 0.0200 | 2.61 | 14.151 | 11 |
| 120 | Dy 57 | 0.0108 0.0168 0.0000 | 3.51 | 17.540 | 11 |
| 121 | Dy 57 | −0.0013 0.0000 0.0200 | 3.73 | 18.522 | 11 |
| 122 | Dy 59 | 0.0108 0.0168 0.0000 | 3.48 | 17.321 | 11 |
| 123 | Dy 59 | −0.0013 0.0000 0.0200 | 3.64 | 18.597 | 11 |
| 124 | Dy 61 | 0.0108 0.0168 0.0000 | 3.06 | 15.334 | 11 |
| 125 | Dy 61 | −0.0013 0.0000 0.0200 | 3.51 | 17.973 | 11 |
| 126 | Dy 63 | 0.0108 0.0168 0.0000 | 3.07 | 15.300 | 11 |
| 127 | Dy 63 | −0.0013 0.0000 0.0200 | 3.61 | 18.098 | 11 |
| 128 | Au 65 | 0.0108 0.0168 0.0000 | 7.68 | 38.498 | 11 |
| 129 | Au 65 | −0.0013 0.0000 0.0200 | 4.69 | 23.618 | 11 |
| 130 | Au 67 | 0.0108 0.0168 0.0000 | 7.79 | 38.697 | 11 |
| 131 | Au 67 | −0.0013 0.0000 0.0200 | 4.72 | 23.163 | 11 |
| 132 | Au 69 | 0.0108 0.0168 0.0000 | 0.69 | 3.326 | 11 |
| 133 | Au 69 | −0.0013 0.0000 0.0200 | 3.29 | 16.011 | 11 |
| 134 | Au 71 | 0.0108 0.0168 0.0000 | 1.29 | 6.504 | 11 |
| 135 | Au 71 | −0.0013 0.0000 0.0200 | 1.66 | 7.706 | 11 |
| 136 | Au 73 | 0.0108 0.0168 0.0000 | 1.84 | 9.377 | 11 |
| 137 | Au 73 | 0.0108 −0.0168 0.0000 | 1.71 | 7.996 | 11 |
| 138 | Au 73 | −0.0013 0.0000 0.0200 | 0.97 | 5.409 | 11 |
| 139 | Au 77 | 0.0108 0.0168 0.0000 | 0.71 | 4.111 | 11 |
| 140 | Au 77 | −0.0013 0.0000 0.0200 | 3.88 | 18.258 | 11 |
| 141 | Au 79 | 0.0108 0.0168 0.0000 | 1.55 | 7.415 | 11 |
| 142 | Au 79 | −0.0013 0.0000 0.0200 | 0.70 | 4.552 | 11 |

## The run that the report quotes

```
DAV:   5    -0.155761569845E+04    0.21632E-02   -0.19484E-02  8424   0.862E-01    0.339E-01
DAV:   6    -0.155761562173E+04    0.76717E-04   -0.33012E-03  8472   0.264E-01    0.269E-01
DAV:   7    -0.155761562586E+04   -0.41279E-05   -0.40491E-04  8416   0.101E-01    0.151E-01
DAV:   8    -0.155761560788E+04    0.17977E-04   -0.82738E-05  8200   0.815E-02    0.481E-02
DAV:   9    -0.155761559940E+04    0.84812E-05   -0.76417E-05  7448   0.441E-02    0.185E-02
DAV:  10    -0.155761559550E+04    0.38965E-05   -0.20805E-05  5808   0.196E-02    0.165E-02
DAV:  11    -0.155761559610E+04   -0.59635E-06   -0.23057E-06  3216   0.965E-03
   1 F= -.15576156E+04 E0= -.15576156E+04  d E =-.540515E-42
```

```
  FREE ENERGIE OF THE ION-ELECTRON SYSTEM (eV)
  ---------------------------------------------------
  free  energy   TOTEN  =     -1557.61559610 eV

  energy  without entropy=    -1557.61559610  energy(sigma->0) =    -1557.61559610
 POSITION                                       TOTAL-FORCE (eV/Angst)
 -----------------------------------------------------------------------------------
     -6.57676      1.23200     -0.58692         0.000217      0.000106      0.000404
     -2.28173      1.23200     -0.58151         0.000382      0.000236     -0.000021
     -3.10827     -4.58637     -2.77742         0.001420     -0.000469      0.001482
     -3.10827      2.09283     -2.77742         0.001408     -0.000445      0.001374
     -0.97045     -1.31466     -3.81441         0.001537     -0.000647      0.001747
     -5.26548     -1.31466     -3.81983         0.001527     -0.000650      0.001756
     -4.51036      4.64805    -14.95741        -0.000940     -0.010499     -0.003136
     -4.51036     -2.03115    -14.95741         0.003756     -0.001774      0.000341
     -3.20035      4.57156    -18.19747         0.000794      0.000492     -0.000082
     -3.20035     -2.10764    -18.19747        -0.000119     -0.000655      0.001019
     -3.20035      2.10764    -18.19747         0.000258     -0.000658     -0.000505
     -3.20035     -4.57156    -18.19747         0.000254      0.000453      0.001724
     -4.38695     -0.00000     -1.53934        -0.000447     -0.000057      0.001050
     -0.09192      0.00000     -1.53393        -0.000213      0.000032      0.001292
     -2.37228     -1.24878    -16.00059        -0.004900     -0.004259     -0.002013
     -6.66731     -1.24878    -16.00600         0.002298      0.001552     -0.000861
     -2.28173     -1.23200     -0.58151         0.000172     -0.000343     -0.000041
     -6.57676     -1.23200     -0.58692         0.000390      0.000027      0.000335
     -1.09525     -3.33960    -17.23742        -0.002152     -0.001296     -0.000715
     -1.09525      3.33960    -17.23742         0.001550      0.000351     -0.000543
     -5.26548      1.31466     -3.81983         0.001525      0.000603      0.001750
     -0.97045      1.31466     -3.81441         0.001547      0.000637      0.001751
     -4.51036      2.03115    -14.95741        -0.007915     -0.009001      0.001943
     -4.51036     -4.64805    -14.95741         0.002522      0.004721     -0.002412
     -2.49591     -3.33960    -13.93628        -0.146989     -0.049079     -0.095944
     -2.49591      3.33960    -13.93628         0.001137     -0.000844     -0.002188
     -3.80773      3.33960    -11.46782        -0.136996     -0.054085     -0.085459
     -3.80773     -3.33960    -11.46782        -0.007824     -0.000541     -0.011670
     -4.45155      1.96503     -6.15153         0.002275     -0.006181      0.003159
     -4.45155     -4.71417     -6.15153         0.002266     -0.006090      0.003138
     -4.45155      4.71417     -6.15153         0.002301      0.006157      0.003178
     -4.45155     -1.96503     -6.15153         0.002248      0.006136      0.003182
     -7.37366      0.00000    -13.67715         0.011576      0.009106     -0.000540
     -3.07863     -0.00000    -13.67174        -0.013120      0.005059     -0.003133
     -5.14911      3.33960     -1.83918         0.000315     -0.000025      0.001124
     -5.14911     -3.33960     -1.83918         0.000478     -0.000019      0.001284
     -5.32973      1.37649    -12.63572        -0.028304     -0.274632     -0.001070
     -1.03470      1.37649    -12.63031         0.000122      0.006564     -0.002542
     -6.00446     -0.00000     -7.25089         0.007654     -0.000012      0.009414
     -1.70943      0.00000     -7.24548         0.007659     -0.000199      0.010416
     -6.66731      1.24878    -16.00600         0.000216      0.003331      0.002780
     -2.37228      1.24878    -16.00059        -0.003990      0.002028     -0.002496
     -3.10827     -2.09283     -2.77742         0.001389      0.000388      0.001423
     -3.10827      4.58637     -2.77742         0.001437      0.000465      0.001414
     -7.28565      0.00000     -4.83358         0.003904      0.000004      0.000656
     -2.99062      0.00000     -4.82817         0.003633     -0.000019      0.000448
     -4.62552      0.00000    -16.94304        -0.001774      0.000148      0.002586
     -0.33049      0.00000    -16.93763         0.000547      0.000717     -0.003153
     -1.03470     -1.37649    -12.63031        -0.027672     -0.254381     -0.016992
     -5.32973     -1.37649    -12.63572         0.000039      0.003159     -0.004683
     -2.40403     -3.33960     -5.10465         0.001922     -0.000084      0.001164
     -2.40403      3.33960     -5.10465         0.001923     -0.000057      0.000988
     -4.51503      3.33960     -4.05213         0.001000      0.000000     -0.008868
     -4.51503     -3.33960     -4.05213         0.001041     -0.000017     -0.008947
     -5.25380     -0.00000    -14.73673         0.000724     -0.027029     -0.012727
     -0.95877      0.00000    -14.73131         0.000387     -0.026708      0.032670
     -2.96053     -3.33960     -0.86130         0.001295      0.000417     -0.003094
     -2.96053      3.33960     -0.86130         0.000224     -0.000245     -0.002474
     -6.81484      0.00000    -17.92912        -0.002513     -0.002334     -0.000099
     -2.51981     -0.00000    -17.92371         0.001670      0.000688      0.002123
     -3.28907      3.33960    -16.25951        -0.002076      0.009065      0.012746
     -3.28907     -3.33960    -16.25951        -0.007360     -0.000075     -0.010376
     -6.49058      0.00000     -2.53393         0.002104     -0.000043     -0.005557
     -2.19555      0.00000     -2.52852         0.001991     -0.000016     -0.005168
     -5.29852      3.32278    -12.74098         0.341141      0.701185      0.201223
     -5.28770     -3.33960    -12.74097        -0.013342     -0.003982      0.001076
     -4.49416     -0.00000     -6.03968        -0.004782      0.000056     -0.005484
     -0.19913     -0.00000     -6.03427        -0.005401     -0.000187     -0.005963
     -7.28705      0.00000    -11.46639        -0.018604     -0.016673      0.000809
     -2.99202      0.00000    -11.46098         0.012417     -0.011017     -0.002941
     -5.07361      3.33960     -9.42390         0.004506      0.002048     -0.016703
     -5.07361     -3.33960     -9.42390         0.000399     -0.000033     -0.004909
     -2.92972     -5.08455     -9.22578        -0.004437      0.004256      0.005487
     -2.92972      1.59465     -9.22578        -0.004363      0.004475      0.003747
     -2.92972     -1.59465     -9.22578        -0.003887     -0.004161      0.005848
     -2.92972      5.08455     -9.22578        -0.003762     -0.004667      0.004365
     -2.28787     -3.33960     -7.28910         0.011607      0.000259     -0.012285
     -2.28787      3.33960     -7.28910         0.010815     -0.000007     -0.011295
     -5.06045     -0.00000     -9.78473        -0.006505     -0.000744      0.012051
     -0.76542      0.00000     -9.77932        -0.005535      0.000017      0.010627
 -----------------------------------------------------------------------------------
    total drift:                                0.009698      0.001053      0.007095
```

## Frequencies at the wave vectors that the supercell holds, in THz

(0.500, 0.500, 0.000): 0.56 0.83 1.00 1.06 1.18 1.38 1.56 1.68 1.92 2.10 2.12 2.14 2.19 2.39 2.45 2.52 2.55 2.75 2.78 2.98 3.10 3.14 3.19 3.22 3.30 3.34 3.43 3.45 3.53 3.56 3.64 3.68 3.76 3.76 4.14 4.33 4.34 4.42 4.49 4.58 4.64 4.65 4.66 4.67 4.91 4.93 5.08 5.10 5.57 5.61 5.61 5.62 5.73 5.73 5.91 5.91 6.13 6.15 6.67 6.70 6.88 6.89 6.95 6.95 7.23 7.24 7.31 7.35 7.49 7.49 7.77 7.78 7.91 8.00 8.04 8.05 8.28 8.29 8.72 8.74 8.81 8.95 9.00 9.08 9.41 9.45 9.45 9.47 9.98 10.02 10.23 10.39 10.58 10.60 10.85 10.96 11.30 11.30 11.67 11.69 12.67 12.67 12.95 12.99 13.40 13.41 14.06 14.10 14.40 14.42 14.50 14.54 14.90 14.91 16.05 16.22 16.31 16.69 18.01 18.15

Further known sources of error: the phonons' missing dipole–dipole term.
